# Photoelasticity: Mn2Si3S9O, polymorph F2

The nominal charges in Mn2Si3S9O are Mn +4, Si +4, S -2 and O -2.

Settings, polymorph F2 of Mn2Si3S9O
Our DFT code, 500 eV, 0 K, no spin–orbit coupling; structure and forces: r²SCAN+rVV10 with a Hubbard U of 3.3 eV on Mn; field response: HSE06
U of 3.3 eV on Mn: the same as in the magnetic calculations, where it is calculated by linear response
state that was run: F2-1
collinear spins, 0.0 μB in the cell: opposed moments (2 Mn up, 2 Mn down), reached from a parallel start; the lowest order of the magnetic calculations needs a larger cell
error bars cover: where one is given, one strain's k-mesh, the frequencies and any test of the Raman tensors, but not the cutoff or step; never the functional's error or temperature
not calculated: the light's dispersion, the effect of rotations

Photoelastic tensor p, atoms free, polymorph F2 of Mn2Si3S9O
    xx     yy      zz     yz      xz      xy
xx  0.296  0.237   0.234  -0.026  0.014   0.020
yy  0.211  0.158   0.196  0.002   0.009   0.023
zz  0.254  0.252   0.217  0.038   0.026   -0.001
yz  0.016  0.030   0.012  -0.025  0.011   0.002
xz  0.002  -0.001  0.002  0.009   -0.023  0.004
xy  0.031  0.028   0.012  0.006   -0.004  -0.015
largest: p₁₁ = 0.296; error bar of the entries: ± 0.020
index against pressure, along x, y and z: 0.0702  0.0548  0.0583 per GPa
largest acousto-optic figure n⁶p²/ρv³ along the axes: 47.6 × 10⁻¹⁵ s³/kg, light polarised along x, sound along x

Wall time and hardware
Our DFT code, r²SCAN+rVV10+U with spin, the stress and forces of a strained cell: 30 atoms (P1 at rest), 4×3×3 k-points, 500 eV, 24 s (median of 12 runs) on one NVIDIA H100 GPU
Our DFT code, HSE06 with spin, ε∞ of a strained cell: 30 atoms (P1 at rest), 3×2×2 k-points, 500 eV, 129 s (median of 12 runs) on one NVIDIA H100 GPU
Our DFT code, HSE06 with spin, ε∞ of a strained cell, from a finer mesh: 30 atoms (P1 at rest), 3×3×2 k-points, 500 eV, 178 s (median of 2 runs) on one NVIDIA H100 GPU
